# Inelastic neutron scattering: Na2Cu4TeCl8, polymorph S39

The nominal charges in Na2Cu4TeCl8 are Na +1, Cu +2, Te -2 and Cl -1.

Inelastic neutron scattering of polymorph S39: peaks of a powder's coherent one-phonon spectrum at 20 K, from the learned potential's phonons, averaged over Q from 2 to 10 1/Å
A peak is a bin, 0.56 meV wide, that stands over three combined standard errors above the dip between it and any higher one. The search starts after the first bin that lies wholly above 0.1 THz, and at most the ten highest are listed.
| Energy (meV) | THz | S (fm² per meV and atom) | Standard error of S over ten batches of directions |
| --- | --- | --- | --- |
| 4.2 | 1.02 | 0.9519 | ±0.0234 |
| 5.4 | 1.30 | 0.9327 | ±0.0113 |
| 8.2 | 1.98 | 0.5048 | ±0.0081 |
| 12.1 | 2.93 | 0.2834 | ±0.0044 |
| 16.7 | 4.03 | 0.2201 | ±0.0034 |
| 19.5 | 4.71 | 0.2251 | ±0.0039 |
| 22.3 | 5.39 | 0.1637 | ±0.0017 |
| 25.1 | 6.07 | 0.1909 | ±0.0041 |
| 26.2 | 6.35 | 0.1973 | ±0.0040 |
| 29.1 | 7.03 | 0.1416 | ±0.0022 |

Limits and warnings
The bars cover the sampling alone. Incoherent scattering, absorption, scattering by several phonons and the modes' widths are left out, as is which Q and E an instrument can reach.
For these phonons DFT's structure of S39 was relaxed afresh in the learned potential, which changed it by 2.1% in volume and up to 0.64 Å in an atom's place. The phonons are those of the result, which can differ from the search's structure too.
In S39 46% of the rms force at 300 K isn't harmonic, so its values at that temperature and above are rough.
No separate long-range electric term is added to the phonons, so the splitting of longitudinal from transverse optical modes is missing at Γ and rough near it.

Wall time and hardware
The phonons, the pair distributions and the neutron spectra together, in the learned potential, for S39 (30 atoms in the cell): 12 s on one H100 and 20 CPU cores, both shared with up to five other calculations.
